# Excerpts of the DFT runs: Rb3Li2Tl2Ag2Sb9O27

Calculated with VASP (r²SCAN+rVV10).

The nominal charges in Rb3Li2Tl2Ag2Sb9O27 are Rb +1, Li +1, Tl +1, Ag +1, Sb +5 and O -2.

VASP, the last line of OSZICAR for every state that had DFT:
polymorph F1, state F1-1, 45 atoms: 1 F= -.65015506E+03 E0= -.65015506E+03  d E =-.419310E-28
    E0 / atoms = -650.15506 / 45 = -14.44789 eV
polymorph S23, state S23, 45 atoms: 1 F= -.65005058E+03 E0= -.65005058E+03  d E =-.124083E-23
    E0 / atoms = -650.05058 / 45 = -14.44557 eV
polymorph S3, state S3, 45 atoms: 1 F= -.65004701E+03 E0= -.65004701E+03  d E =-.549210E-28
    E0 / atoms = -650.04701 / 45 = -14.44549 eV
polymorph S29, state S29, 45 atoms: 1 F= -.65004279E+03 E0= -.65004279E+03  d E =-.981762E-36
    E0 / atoms = -650.04279 / 45 = -14.44540 eV
polymorph F1, state F1-12, 45 atoms: 1 F= -.65002032E+03 E0= -.65002032E+03  d E =-.142553E-84
    E0 / atoms = -650.02032 / 45 = -14.44490 eV
polymorph S10, state S10, 45 atoms: 1 F= -.65000746E+03 E0= -.65000746E+03  d E =-.308707-101
    E0 / atoms = -650.00746 / 45 = -14.44461 eV
polymorph S6, state S6, 45 atoms: 1 F= -.65000721E+03 E0= -.65000721E+03  d E =-.178928E-66
    E0 / atoms = -650.00721 / 45 = -14.44460 eV
polymorph S11, state S11, 45 atoms: 1 F= -.65000579E+03 E0= -.65000579E+03  d E =-.223402E-83
    E0 / atoms = -650.00579 / 45 = -14.44457 eV
polymorph S7, state S7, 45 atoms: 1 F= -.65000005E+03 E0= -.65000005E+03  d E =-.120860E-31
    E0 / atoms = -650.00005 / 45 = -14.44445 eV
polymorph S15, state S15, 45 atoms: 1 F= -.64997876E+03 E0= -.64997876E+03  d E =-.129667E-42
    E0 / atoms = -649.97876 / 45 = -14.44397 eV
polymorph S16, state S16, 45 atoms: 1 F= -.64997527E+03 E0= -.64997527E+03  d E =-.481779E-23
    E0 / atoms = -649.97527 / 45 = -14.44389 eV
polymorph S6, state S68, 45 atoms: 1 F= -.64989094E+03 E0= -.64989094E+03  d E =-.323040E-23
    E0 / atoms = -649.89094 / 45 = -14.44202 eV
polymorph F1, state F1-61, 45 atoms: 1 F= -.64987350E+03 E0= -.64987350E+03  d E =-.704265E-37
    E0 / atoms = -649.87350 / 45 = -14.44163 eV
polymorph F1, state F1-224, 45 atoms: 1 F= -.64967302E+03 E0= -.64967302E+03  d E =-.996668E-28
    E0 / atoms = -649.67302 / 45 = -14.43718 eV
polymorph F1, state F1-SQS, 45 atoms: 1 F= -.64909334E+03 E0= -.64909334E+03  d E =-.683994E-55
    E0 / atoms = -649.09334 / 45 = -14.42430 eV
To save time, these ended on a coarser k-mesh than the usual last one, which can move their energies against the others', most of all in a metal: state F1-224.

VASP's OSZICAR for state F1-1:
       N       E                     dE             d eps       ncg     rms          rms(c)
DAV:   1    -0.650154934069E+03   -0.65015E+03   -0.50820E-03 13564   0.284E-01    0.127E+00
DAV:   2    -0.650155029708E+03   -0.95639E-04   -0.99764E-04 13328   0.240E-01    0.127E+00
DAV:   3    -0.650155041894E+03   -0.12186E-04   -0.21337E-04 11248   0.887E-02    0.116E+00
DAV:   4    -0.650155116725E+03   -0.74831E-04   -0.40376E-04 11424   0.364E-01    0.590E-01
DAV:   5    -0.650155054075E+03    0.62650E-04   -0.17431E-04  9456   0.272E-01    0.163E-01
DAV:   6    -0.650155056821E+03   -0.27453E-05   -0.31284E-05  5872   0.616E-02
   1 F= -.65015506E+03 E0= -.65015506E+03  d E =-.419310E-28

VASP's OUTCAR for state F1-1, positions and forces, with the atoms in the order Li Li O O O O O O O O O O O O O O O O O O O O O O O O O O O Rb Rb Rb Ag Ag Sb Sb Sb Sb Sb Sb Sb Sb Sb Tl Tl:
 POSITION                                       TOTAL-FORCE (eV/Angst)
 -----------------------------------------------------------------------------------
      8.34678      9.52558      5.66599         0.000381      0.004708      0.001987
      3.43154      2.55706      3.96901         0.000888      0.004799      0.003367
      3.91677      7.97479      0.62042        -0.005729     -0.000683     -0.002551
      5.96328      7.48585      2.26694         0.005545     -0.003494      0.002779
      4.86320      3.78534      9.67635        -0.001979      0.000466     -0.002140
      6.19305      9.23705      8.60786        -0.001008      0.000059     -0.001177
      7.50043      6.14086      0.03207         0.004369     -0.002850      0.001446
      8.51069     10.08886      7.41803        -0.001721     -0.000078      0.000540
      7.63058      7.74522      6.43259        -0.001195      0.000959     -0.002394
      9.81811      7.57248      7.89410         0.000086     -0.000688      0.000805
      9.81878      8.50539      5.16278        -0.002896     -0.001247     -0.001492
      8.81507      6.08832      4.27486        -0.003952     -0.000364     -0.000756
      3.07334      5.99484      5.59308         0.003142     -0.000848      0.001547
      3.11394      7.00950      3.00752         0.004518      0.002276     -0.000239
      2.15743      4.80947      1.83796        -0.003406      0.001150     -0.005110
      4.23630      4.26010      3.42746         0.005434     -0.000407     -0.001001
      4.95569      5.36762      1.07935         0.000652     -0.001640     -0.002462
      4.55236      6.46000      9.58515        -0.003795     -0.001361     -0.001120
      5.48132      2.61880      1.23457         0.003636      0.000230      0.003838
      7.48494      6.69166      9.14151         0.003259     -0.000701      0.004696
      6.06150      4.95602      7.42456         0.000689      0.000175     -0.005215
      7.69909      3.87979      9.21280         0.002643     -0.001597      0.002186
      8.90192      5.09002      7.01966         0.001563      0.000155      0.001157
      7.23583      3.32081      5.24065        -0.003132      0.001600     -0.002707
      0.99203      2.30508      6.90707         0.000822     -0.000213      0.003074
      1.99619      3.58855      4.60651        -0.003745      0.000944      0.002677
      8.46109      1.84537      2.93156        -0.002916      0.000187     -0.004569
      4.68483      8.85997      4.50699         0.002512     -0.001323      0.001669
      3.00220      2.21758      2.16264         0.000795     -0.000066      0.000023
      5.81828      6.25767      4.98110         0.001308     -0.001575     -0.000654
      3.48311      3.73175      7.19640        -0.000751      0.000206     -0.000472
      7.32859      4.42228      2.38013         0.000176     -0.000050      0.000608
      9.86810      6.78033      0.39169        -0.000034      0.003792      0.001877
      4.00352      8.36967      8.28885        -0.000501     -0.001632     -0.002010
      5.68490      7.01018      0.33851        -0.001094      0.004239     -0.000219
      7.98916      8.38731      8.30783        -0.000681     -0.001759     -0.002388
      9.36825      6.77592      6.09232         0.002099     -0.000321     -0.001176
      2.54979      5.31182      3.77508        -0.001440     -0.001730      0.001424
      3.88339      3.82312      1.45500        -0.002901     -0.003642      0.002432
      6.16240      5.22844      9.38862        -0.000061     -0.001272     -0.000980
      7.55214      3.64589      7.22405         0.000025      0.000799      0.000072
      0.74950      2.08456      4.91450         0.002227     -0.002711     -0.001602
      4.26908      8.50097      2.53748        -0.001178      0.001953      0.000610
      1.75727      5.59606      9.77899         0.005619     -0.000769      0.002322
      8.60108      8.27576      2.53587        -0.008273      0.004325      0.001297
 -----------------------------------------------------------------------------------
    total drift:                                0.013709     -0.017407      0.001312
